# Self-consistent phonons for F2-1: TaVAu2O6

Its self-consistent runs, the preliminary ones and those for corrections included. Energies and band edges depend on the cutoff and k-points, and different programs and functionals share no zero. A gap that is reported also takes in k-points off these meshes
| Program | Functional | Cutoff (eV) | Cell | Å³/atom | k-points | Energy (eV) | Band edges on its mesh (eV) | Pressure (GPa) | Largest force (eV/Å) |
| --- | --- | --- | --- | --- | --- | --- | --- | --- | --- |
| Our DFT code | r2scan+rvv10 | 500 | Au4Ta2V2O12 | 13.321 | 14 | −85184.44642 | 10.5049 11.6495 | −0.470 | 0.1400 |
| Our DFT code | r2scan+rvv10 | 500 | Au4Ta2V2O12 | 13.297 | 14 | −85184.44879 | 10.5536 11.7103 | −0.010 | 0.0064 |
| Our DFT code | r2scan+rvv10 | 500 | Au4Ta2V2O12 | 13.297 | 44 | −85184.44999 | 10.7393 11.6278 | −0.012 | 0.0070 |
| Our DFT code | r2scan+rvv10 | 500 | Au4Ta2V2O12 | 13.297 | 36 | −85184.44976 | 10.6264 11.6477 | −0.012 | 0.0071 |
| Our DFT code | r2scan+rvv10 | 500 | Au16Ta8V8O48 | 13.427 | 10 | −340733.52578 | 10.4698 11.3754 | −1.200 | 4.3197 |
| Our DFT code | r2scan+rvv10 | 500 | Au16Ta8V8O48 | 13.427 | 10 | −340733.63879 | 10.4194 11.3728 | 0.227 | 3.7390 |
| Our DFT code | r2scan+rvv10 | 500 | Au16Ta8V8O48 | 13.427 | 10 | −340733.43780 | 10.4290 11.3527 | −0.564 | 6.1560 |
| Our DFT code | r2scan+rvv10 | 500 | Au16Ta8V8O48 | 13.427 | 10 | −340733.86032 | 10.4557 11.4185 | −0.339 | 5.3021 |
| Our DFT code | r2scan+rvv10 | 500 | Au16Ta8V8O48 | 13.427 | 10 | −340733.58200 | 10.4318 11.4273 | 0.312 | 4.2383 |
| Our DFT code | r2scan+rvv10 | 500 | Au16Ta8V8O48 | 13.427 | 10 | −340734.41847 | 10.4469 11.4822 | 0.085 | 4.2568 |
| Our DFT code | r2scan+rvv10 | 500 | Au16Ta8V8O48 | 13.427 | 10 | −340733.61813 | 10.3542 11.2960 | −0.642 | 4.1371 |
| Our DFT code | r2scan+rvv10 | 500 | Au16Ta8V8O48 | 13.427 | 10 | −340733.36028 | 10.4492 11.3982 | −0.301 | 3.2743 |
| Our DFT code | r2scan+rvv10 | 500 | Au16Ta8V8O48 | 13.427 | 10 | −340733.39492 | 10.4592 11.4687 | 0.324 | 3.9672 |
| Our DFT code | r2scan+rvv10 | 500 | Au16Ta8V8O48 | 13.427 | 10 | −340733.54200 | 10.3579 11.4122 | −0.811 | 3.1403 |
| Our DFT code | r2scan+rvv10 | 500 | Au16Ta8V8O48 | 13.427 | 10 | −340733.55258 | 10.3188 11.3101 | −1.717 | 3.5546 |
| Our DFT code | r2scan+rvv10 | 500 | Au16Ta8V8O48 | 13.427 | 10 | −340732.93517 | 10.5380 11.2069 | −1.056 | 4.4887 |
| Our DFT code | r2scan+rvv10 | 500 | Au16Ta8V8O48 | 13.427 | 10 | −340732.76169 | 10.4110 11.2906 | 0.093 | 4.0916 |
| Our DFT code | r2scan+rvv10 | 500 | Au16Ta8V8O48 | 13.427 | 10 | −340734.14699 | 10.6014 11.3524 | −0.997 | 4.1871 |
